# A search for the whole electrode reaction for F1-420: Fe5Ni4O2F14

Its self-consistent runs, the preliminary ones and those for corrections included. Energies and band edges depend on the cutoff and k-points, and different programs and functionals share no zero
| Program | Functional | Cutoff (eV) | Cell | Å³/atom | k-points | Energy (eV) | Pressure (GPa) | Largest force (eV/Å) |
| --- | --- | --- | --- | --- | --- | --- | --- | --- |
| VASP | r2scan+rvv10 (spin) | 500 | Ni2F4 | 11.013 | 15 | −49.57130 |  | 0.0220 |
| VASP | r2scan+rvv10 (spin) | 600 | Ni2F4 | 10.957 | 12 | −49.61196 | −0.006 | 0.0001 |
| VASP | r2scan+rvv10 | 500 | Ni2F4 | 10.957 | 15 | −46.24056 |  | 0.0101 |
| VASP | r2scan+rvv10 (spin) | 500 | Ni2F4 | 10.957 | 15 | −49.57290 |  | 0.0072 |
| VASP | r2scan+rvv10 (spin) | 500 | Ni2F4 | 10.957 | 15 | −49.63571 |  | 0.0224 |
| VASP | r2scan+rvv10 (spin) | 500 | Ni4F8 | 10.957 | 9 | −99.21310 |  | 0.0619 |
| VASP | r2scan+rvv10 (spin) | 500 | Ni4F8 | 10.957 | 14 | −99.18633 |  | 0.0463 |
| VASP | r2scan+rvv10 (spin) | 500 | Ni2F4 | 10.957 | 16 | −49.57235 |  | 0.0079 |
| VASP | r2scan+rvv10 (spin) | 500 | Ni4F8 | 10.957 | 9 | −99.22373 |  | 0.1367 |
| VASP | r2scan+rvv10 (spin) | 600 | Ni2F4 | 10.957 | 42 | −49.67565 | −0.358 | 0.0312 |
| VASP | r2scan+rvv10 (spin) | 500 | Fe1Ni3 | 10.813 | 10 | −52.76735 |  | 0.0000 |
| VASP | r2scan+rvv10 (spin) | 600 | Fe1Ni3 | 10.695 | 19 | −52.90986 | −0.017 | 0.0000 |
| VASP | r2scan+rvv10 | 500 | Fe1Ni3 | 10.695 | 35 | −50.69724 |  | 0.0000 |
| VASP | r2scan+rvv10 (spin) | 500 | Fe1Ni3 | 10.695 | 35 | −52.76640 |  | 0.0000 |
| VASP | r2scan+rvv10 (spin) | 500 | Fe2Ni6 | 10.695 | 20 | −104.38504 |  | 0.0000 |
| VASP | r2scan+rvv10 (spin) | 500 | Fe1Ni3 | 10.695 | 40 | −52.76760 |  | 0.0000 |
| VASP | r2scan+rvv10 (spin) | 500 | Fe2Ni6 | 10.695 | 56 | −104.63525 |  | 0.0000 |
| VASP | r2scan+rvv10 (spin) | 500 | Fe1Ni3 | 10.695 | 44 | −52.76498 |  | 0.0000 |
| VASP | r2scan+rvv10 (spin) | 500 | Fe2Ni6 | 10.695 | 58 | −104.51468 |  | 0.0000 |
| VASP | r2scan+rvv10 (spin) | 600 | Fe1Ni3 | 10.695 | 110 | −52.90647 | 0.406 | 0.0000 |
| VASP | r2scan+rvv10 (spin) | 500 | Fe6O8 | 10.751 | 4 | −159.30043 |  | 0.0158 |
| VASP | r2scan+rvv10 (spin) | 600 | Fe6O8 | 10.684 | 8 | −159.68650 | 0.069 | 0.0109 |
| VASP | r2scan+rvv10 | 500 | Fe6O8 | 10.684 | 10 | −150.12415 |  | 0.5139 |
| VASP | r2scan+rvv10 (spin) | 500 | Fe6O8 | 10.684 | 10 | −159.29487 |  | 0.0166 |
| VASP | r2scan+rvv10 (spin) | 500 | Fe6O8 | 10.684 | 18 | −159.90878 |  | 0.4779 |
| VASP | r2scan+rvv10 (spin) | 500 | Fe6O8 | 10.684 | 10 | −160.63191 |  | 0.5359 |
| VASP | r2scan+rvv10 (spin) | 600 | Fe6O8 | 10.320 | 8 | −161.19191 | 0.100 | 0.0014 |
| VASP | r2scan+rvv10 (spin) | 600 | Fe6O8 | 10.320 | 20 | −161.19171 | −0.115 | 0.0290 |
| VASP | r2scan+rvv10 (spin) | 500 | Fe2Ni2F8 | 11.499 | 14 | −105.44856 |  | 0.0595 |
| VASP | r2scan+rvv10 (spin) | 600 | Fe2Ni2F8 | 11.438 | 14 | −105.59670 | −0.056 | 0.0113 |
| VASP | r2scan+rvv10 (spin) | 600 | Fe2Ni2F8 | 11.438 | 64 | −105.59727 | −0.061 | 0.0113 |
| VASP | r2scan+rvv10 | 500 | Fe2Ni2F8 | 11.438 | 26 | −98.01654 |  | 0.8262 |
| VASP | r2scan+rvv10 (spin) | 500 | Fe2Ni2F8 | 11.438 | 26 | −105.46277 |  | 0.0082 |
| VASP | r2scan+rvv10 (spin) | 500 | Fe2Ni2F8 | 11.438 | 26 | −105.51899 |  | 0.0565 |
| VASP | r2scan+rvv10 (spin) | 500 | Fe2Ni2F8 | 11.438 | 26 | −105.51488 |  | 0.0550 |
| VASP | r2scan+rvv10 (spin) | 500 | Fe2Ni2F8 | 11.438 | 26 | −105.58769 |  | 0.0479 |
| VASP | r2scan+rvv10 (spin) | 500 | Fe4Ni4F16 | 11.438 | 16 | −211.11158 |  | 0.0578 |
| VASP | r2scan+rvv10 (spin) | 500 | Fe2Ni2F8 | 11.438 | 26 | −105.46344 |  | 0.0078 |
| VASP | r2scan+rvv10 (spin) | 500 | Fe4Ni4F16 | 11.438 | 16 | −211.10884 |  | 0.0614 |
| VASP | r2scan+rvv10 (spin) | 600 | Fe2Ni2F8 | 11.438 | 53 | −105.72242 | −0.597 | 0.0617 |
| VASP | r2scan+rvv10 (spin) | 500 | Ni2F4 | 11.015 | 20 | −49.57163 |  | 0.0082 |
| VASP | r2scan+rvv10 (spin) | 600 | Ni2F4 | 10.912 | 16 | −49.61240 | 0.126 | 0.0004 |
| VASP | r2scan+rvv10 | 500 | Ni2F4 | 10.912 | 20 | −46.23547 |  | 0.0674 |
| VASP | r2scan+rvv10 (spin) | 500 | Ni2F4 | 10.912 | 20 | −49.57325 |  | 0.0028 |
| VASP | r2scan+rvv10 (spin) | 500 | Ni2F4 | 10.912 | 20 | −49.63451 |  | 0.0290 |
| VASP | r2scan+rvv10 (spin) | 500 | Ni4F8 | 10.912 | 12 | −99.21899 |  | 0.1341 |
| VASP | r2scan+rvv10 (spin) | 500 | Ni2F4 | 10.912 | 23 | −49.57471 |  | 0.0031 |
| VASP | r2scan+rvv10 (spin) | 500 | Ni4F8 | 10.912 | 16 | −99.21708 |  | 0.0487 |
| VASP | r2scan+rvv10 (spin) | 500 | Ni4F8 | 10.912 | 12 | −99.21323 |  | 0.0605 |
| VASP | r2scan+rvv10 (spin) | 500 | Ni4F8 | 10.912 | 15 | −99.22001 |  | 0.0397 |
| VASP | r2scan+rvv10 (spin) | 600 | Ni2F4 | 10.912 | 63 | −49.67395 | −0.353 | 0.0316 |
| VASP | r2scan+rvv10 (spin) | 500 | Ni8Fe1 | 10.623 | 11 | −114.53547 |  | 0.0339 |
| VASP | r2scan+rvv10 (spin) | 600 | Ni8Fe1 | 10.563 | 15 | −114.70332 | −0.030 | 0.0061 |
| VASP | r2scan+rvv10 | 500 | Ni8Fe1 | 10.563 | 42 | −111.96628 |  | 0.3050 |
| VASP | r2scan+rvv10 (spin) | 500 | Ni8Fe1 | 10.563 | 42 | −114.56387 |  | 0.0197 |
| VASP | r2scan+rvv10 (spin) | 500 | Ni8Fe1 | 10.563 | 42 | −113.48973 |  | 0.0942 |
| VASP | r2scan+rvv10 (spin) | 500 | Ni16Fe2 | 10.563 | 55 | −227.17855 |  | 0.3658 |
| VASP | r2scan+rvv10 (spin) | 500 | Ni8Fe1 | 10.563 | 46 | −114.55233 |  | 0.0215 |
| VASP | r2scan+rvv10 (spin) | 500 | Ni16Fe2 | 10.563 | 27 | −227.86290 |  | 0.1833 |
| VASP | r2scan+rvv10 (spin) | 500 | Ni16Fe2 | 10.563 | 42 | −228.07018 |  | 0.1783 |
| VASP | r2scan+rvv10 (spin) | 600 | Ni8Fe1 | 10.563 | 78 | −114.82458 | −0.845 | 0.0276 |
| VASP | r2scan+rvv10 (spin) | 500 | Fe4O6 | 10.229 | 13 | −111.10627 |  | 0.0813 |
| VASP | r2scan+rvv10 (spin) | 600 | Fe4O6 | 10.246 | 13 | −111.38241 | 0.034 | 0.0098 |
| VASP | r2scan+rvv10 (spin) | 600 | Fe4O6 | 10.246 | 32 | −111.38109 | 0.055 | 0.0086 |
| VASP | r2scan+rvv10 | 500 | Fe4O6 | 10.246 | 16 | −105.29700 |  | 0.7243 |
| VASP | r2scan+rvv10 (spin) | 500 | Fe4O6 | 10.246 | 16 | −111.11360 |  | 0.0332 |
| VASP | r2scan+rvv10 (spin) | 500 | Fe4O6 | 10.246 | 16 | −112.62895 |  | 0.1570 |
| VASP | r2scan+rvv10 (spin) | 500 | Fe4O6 | 10.246 | 16 | −112.04584 |  | 0.2175 |
| VASP | r2scan+rvv10 (spin) | 500 | Fe4O6 | 10.246 | 16 | −111.85829 |  | 0.4305 |
| VASP | r2scan+rvv10 (spin) | 500 | Fe8O12 | 10.246 | 20 | −223.94568 |  | 0.2149 |
| VASP | r2scan+rvv10 (spin) | 500 | Fe8O12 | 10.246 | 20 | −224.32247 |  | 0.3782 |
| VASP | r2scan+rvv10 (spin) | 600 | Fe4O6 | 9.866 | 6 | −113.00784 | 0.116 | 0.0030 |
| VASP | r2scan+rvv10 (spin) | 500 | Fe4Ni2F12 | 11.667 | 9 | −161.25613 |  | 0.1115 |
| VASP | r2scan+rvv10 (spin) | 600 | Fe4Ni2F12 | 11.619 | 9 | −161.52709 | −0.072 | 0.0212 |
| VASP | r2scan+rvv10 (spin) | 600 | Fe4Ni2F12 | 11.619 | 24 | −161.52689 | −0.070 | 0.0224 |
| VASP | r2scan+rvv10 | 500 | Fe4Ni2F12 | 11.619 | 12 | −149.65739 |  | 0.9837 |
| VASP | r2scan+rvv10 (spin) | 500 | Fe4Ni2F12 | 11.619 | 12 | −161.27243 |  | 0.0332 |
| VASP | r2scan+rvv10 (spin) | 500 | Fe4Ni2F12 | 11.619 | 12 | −161.44520 |  | 0.0437 |
| VASP | r2scan+rvv10 (spin) | 500 | Fe4Ni2F12 | 11.619 | 12 | −161.32521 |  | 0.0760 |
| VASP | r2scan+rvv10 (spin) | 500 | Fe4Ni2F12 | 11.619 | 12 | −161.38169 |  | 0.1047 |
| VASP | r2scan+rvv10 (spin) | 500 | Fe4Ni2F12 | 11.619 | 12 | −161.31239 |  | 0.0464 |
| VASP | r2scan+rvv10 (spin) | 600 | Fe4Ni2F12 | 11.619 | 18 | −161.70050 | −0.698 | 0.0530 |
| VASP | r2scan+rvv10 (spin) | 500 | Fe2F6 | 12.283 | 13 | −67.98417 |  | 0.0476 |
| VASP | r2scan+rvv10 (spin) | 600 | Fe2F6 | 11.910 | 10 | −68.11819 | 0.039 | 0.0014 |
| VASP | r2scan+rvv10 | 500 | Fe2F6 | 11.910 | 13 | −63.11580 |  | 0.6663 |
| VASP | r2scan+rvv10 (spin) | 500 | Fe2F6 | 11.910 | 13 | −67.98947 |  | 0.0117 |
| VASP | r2scan+rvv10 (spin) | 500 | Fe2F6 | 11.910 | 13 | −68.33159 |  | 0.1159 |
| VASP | r2scan+rvv10 (spin) | 500 | Fe4F12 | 11.910 | 16 | −136.20678 |  | 0.1328 |
| VASP | r2scan+rvv10 (spin) | 500 | Fe4F12 | 11.910 | 8 | −136.34068 |  | 0.2056 |
| VASP | r2scan+rvv10 (spin) | 500 | Fe4F12 | 11.910 | 16 | −136.43429 |  | 0.1441 |
| VASP | r2scan+rvv10 (spin) | 600 | Fe2F6 | 11.945 | 10 | −68.47522 | 0.005 | 0.0031 |
| VASP | r2scan+rvv10 (spin) | 500 | Fe2O1F3 | 11.515 | 24 | −57.91001 |  | 0.1225 |
| VASP | r2scan+rvv10 (spin) | 600 | Fe2O1F3 | 11.511 | 44 | −58.02919 | 0.066 | 0.0178 |
| VASP | r2scan+rvv10 | 500 | Fe2O1F3 | 11.511 | 64 | −54.30533 |  | 0.7553 |
| VASP | r2scan+rvv10 (spin) | 500 | Fe2O1F3 | 11.511 | 64 | −57.90893 |  | 0.0529 |
| VASP | r2scan+rvv10 (spin) | 500 | Fe2O1F3 | 11.511 | 64 | −58.22937 |  | 0.6934 |
| VASP | r2scan+rvv10 (spin) | 500 | Fe4O2F6 | 11.511 | 33 | −116.08829 |  | 0.7122 |
| VASP | r2scan+rvv10 (spin) | 500 | Fe4O2F6 | 11.511 | 40 | −115.82791 |  | 0.4773 |
| VASP | r2scan+rvv10 (spin) | 500 | Fe4O2F6 | 11.511 | 40 | −116.39030 |  | 0.6617 |
| VASP | r2scan+rvv10 (spin) | 500 | Fe4O2F6 | 11.511 | 52 | −116.37528 |  | 0.7483 |
| VASP | r2scan+rvv10 (spin) | 500 | Fe4O2F6 | 11.511 | 33 | −116.09243 |  | 0.7827 |
| VASP | r2scan+rvv10 (spin) | 600 | Fe2O1F3 | 11.299 | 44 | −58.38088 | 0.112 | 0.0110 |
| VASP | r2scan+rvv10 (spin) | 600 | Fe4O2F6 | 11.338 | 31 | −116.66422 | 0.078 | 0.0342 |
| VASP | r2scan+rvv10 (spin) | 600 | Fe2O1F3 | 11.299 | 193 | −58.37845 | 0.114 | 0.0389 |
| VASP | r2scan+rvv10 (spin) | 500 | Li1F1 | 8.176 | 20 | −13.27824 |  | 0.0000 |
| VASP | r2scan+rvv10 | 600 | Li1F1 | 7.865 | 16 | −13.28396 | 0.098 | 0.0000 |
| VASP | r2scan+rvv10 | 600 | Li1F1 | 7.865 | 56 | −13.28395 | −0.220 | 0.0000 |
| VASP | r2scan+rvv10 (spin) | 500 | Fe8Ni1 | 11.625 | 15 | −134.06046 |  | 0.2262 |
| VASP | r2scan+rvv10 (spin) | 600 | Fe8Ni1 | 11.314 | 15 | −134.66550 | −0.215 | 0.0017 |
| VASP | r2scan+rvv10 | 500 | Fe8Ni1 | 11.314 | 48 | −124.21096 |  | 0.2842 |
| VASP | r2scan+rvv10 (spin) | 500 | Fe8Ni1 | 11.314 | 48 | −134.19116 |  | 0.1434 |
| VASP | r2scan+rvv10 (spin) | 500 | Fe8Ni1 | 11.314 | 48 | −131.32565 |  | 0.8798 |
| VASP | r2scan+rvv10 (spin) | 500 | Fe8Ni1 | 11.314 | 48 | −134.19116 |  | 0.1425 |
| VASP | r2scan+rvv10 (spin) | 500 | Fe8Ni1 | 11.314 | 104 | −131.21037 |  | 0.7956 |
| VASP | r2scan+rvv10 (spin) | 500 | Fe8Ni1 | 11.314 | 48 | −131.32565 |  | 0.8796 |
| VASP | r2scan+rvv10 (spin) | 500 | Fe16Ni2 | 11.314 | 34 | −263.83684 |  | 0.5930 |
| VASP | r2scan+rvv10 (spin) | 500 | Fe8Ni1 | 11.314 | 49 | −134.16830 |  | 0.1529 |
| VASP | r2scan+rvv10 (spin) | 500 | Fe16Ni2 | 11.314 | 34 | −263.83681 |  | 0.5999 |
| VASP | r2scan+rvv10 (spin) | 600 | Fe8Ni1 | 11.314 | 78 | −134.72309 | 2.317 | 0.1274 |
| VASP | r2scan+rvv10 (spin) | 600 | Fe8Ni1 | 11.446 | 78 | −134.73346 | −0.028 | 0.0097 |
| VASP | r2scan+rvv10 (spin) | 500 | Fe1Ni1 | 11.141 | 30 | −27.74174 |  | 0.0000 |
| VASP | r2scan+rvv10 (spin) | 600 | Fe1Ni1 | 10.987 | 90 | −27.83966 | 0.117 | 0.0000 |
| VASP | r2scan+rvv10 | 500 | Fe1Ni1 | 10.987 | 168 | −26.35288 |  | 0.0000 |
| VASP | r2scan+rvv10 (spin) | 500 | Fe1Ni1 | 10.987 | 168 | −27.74136 |  | 0.0000 |
| VASP | r2scan+rvv10 (spin) | 500 | Fe2Ni2 | 10.987 | 100 | −54.21281 |  | 0.0000 |
| VASP | r2scan+rvv10 (spin) | 500 | Fe1Ni1 | 10.987 | 180 | −27.74056 |  | 0.0000 |
| VASP | r2scan+rvv10 (spin) | 500 | Fe2Ni2 | 10.987 | 105 | −54.93056 |  | 0.0000 |
| VASP | r2scan+rvv10 (spin) | 500 | Fe1Ni1 | 10.987 | 189 | −27.74036 |  | 0.0000 |
| VASP | r2scan+rvv10 (spin) | 500 | Fe2Ni2 | 10.987 | 180 | −54.83879 |  | 0.0000 |
| VASP | r2scan+rvv10 (spin) | 500 | Fe2Ni2 | 10.987 | 100 | −54.72231 |  | 0.0000 |
| VASP | r2scan+rvv10 (spin) | 500 | Fe1Ni1 | 10.987 | 195 | −27.74266 |  | 0.0000 |
| VASP | r2scan+rvv10 (spin) | 500 | Fe2Ni2 | 10.987 | 185 | −54.53595 |  | 0.0000 |
| VASP | r2scan+rvv10 (spin) | 500 | Fe1Ni1 | 10.987 | 205 | −27.74255 |  | 0.0000 |
| VASP | r2scan+rvv10 (spin) | 600 | Fe1Ni1 | 10.987 | 432 | −27.83192 | 0.427 | 0.0000 |
| VASP | r2scan+rvv10 (spin) | 500 | Li2O1 | 7.961 | 16 | −19.90133 |  | 0.0000 |
| VASP | r2scan+rvv10 | 600 | Li2O1 | 7.968 | 10 | −19.90801 | 0.002 | 0.0000 |
| VASP | r2scan+rvv10 | 600 | Li2O1 | 7.968 | 35 | −19.90823 | 0.003 | 0.0000 |
